# Phonons of AgAu3 in DFT: TlAgAs3AuO9

Calculated with VASP (r²SCAN+rVV10) and phonopy.

## The displacements

| Run | Atom | Displacement (Å) | Energy above the undisplaced cell (meV) | Restoring force over displacement (eV/Å²) | Electronic steps |
| --- | --- | --- | --- | --- | --- |
| 1 | Ag 1 | 0.0141 0.0141 0.0000 | 1.62 | 5.864 | 9 |
| 2 | Au 17 | 0.0141 0.0141 0.0000 | 1.81 | 6.306 | 9 |
| 3 | Ag 1 | −0.0141 −0.0141 0.0000 | 1.62 | 5.858 | 9 |
| 4 | Au 17 | −0.0141 −0.0141 0.0000 | 1.81 | 6.303 | 9 |

## The run that the report quotes

```
DAV:   3    -0.267651247203E+04   -0.70101E-01   -0.12353E+00 43152   0.345E+00    0.221E+00
DAV:   4    -0.267643426827E+04    0.78204E-01   -0.40879E-01 41472   0.270E+00    0.439E-01
DAV:   5    -0.267643579229E+04   -0.15240E-02   -0.14657E-02 42200   0.570E-01    0.208E-01
DAV:   6    -0.267643623044E+04   -0.43815E-03   -0.95375E-04 45456   0.176E-01    0.992E-02
DAV:   7    -0.267643631489E+04   -0.84444E-04   -0.15787E-04 45016   0.528E-02    0.158E-02
DAV:   8    -0.267643633007E+04   -0.15187E-04   -0.14507E-05 26592   0.171E-02    0.118E-02
DAV:   9    -0.267643633033E+04   -0.26129E-06   -0.20785E-06 14888   0.880E-03
   1 F= -.26764363E+04 E0= -.26763847E+04  d E =-.103244E+00
```

```
  FREE ENERGIE OF THE ION-ELECTRON SYSTEM (eV)
  ---------------------------------------------------
  free  energy   TOTEN  =     -2676.43633033 eV

  energy  without entropy=    -2676.33308655  energy(sigma->0) =    -2676.38470844
 POSITION                                       TOTAL-FORCE (eV/Angst)
 -----------------------------------------------------------------------------------
     10.24010     -6.14406      2.04802        -0.004226      0.011471      0.014217
      6.14406      2.04802      2.04802         0.000193      0.000034     -0.000193
     10.24010      2.04802      2.04802        -0.000017     -0.000095     -0.000025
     14.33615      2.04802      2.04802         0.000636      0.000421      0.000134
     10.24010     -2.04802      2.04802        -0.004469      0.011908     -0.014870
     14.33615     -2.04802      2.04802         0.000626      0.000426     -0.000117
     10.24010      6.14406      2.04802        -0.000015     -0.000105      0.000045
      6.14406     -2.04802      2.04802         0.000176      0.000040      0.000211
     18.43219      2.04802      6.14406        -0.004226      0.011471     -0.014217
     14.33615     -6.14406      6.14406         0.000193      0.000034      0.000193
     10.24010      2.04802      6.14406        -0.000017     -0.000095      0.000025
     14.33615      2.04802      6.14406         0.000636      0.000421     -0.000134
     10.24010     -2.04802      6.14406        -0.004469      0.011908      0.014870
     14.33615     -2.04802      6.14406         0.000626      0.000426      0.000117
     18.43219     -2.04802      6.14406        -0.000015     -0.000105     -0.000045
     14.33615      6.14406      6.14406         0.000176      0.000040     -0.000211
     10.25425     -4.08190      4.09604        -0.092965     -0.085389     -0.000000
     14.33615     -4.09604      4.09604         0.004068     -0.000836     -0.000000
     10.24010      4.09604      4.09604        -0.000514     -0.000367     -0.000000
     14.33615      4.09604      4.09604         0.004017     -0.000773     -0.000000
     10.24010     -0.00000      4.09604        -0.000701      0.003079     -0.000000
     14.33615      0.00000      4.09604        -0.003667     -0.004555     -0.000000
     18.43219     -0.00000      4.09604        -0.000669      0.003030     -0.000000
      6.14406      0.00000      4.09604         0.000341     -0.000464     -0.000000
     10.24010      4.09604      0.00000        -0.000578     -0.000063     -0.000008
      6.14406     -4.09604      0.00000        -0.001408     -0.000220     -0.001887
     10.24010     -4.09604      0.00000        -0.000578     -0.000063      0.000008
      6.14406      4.09604      0.00000        -0.001408     -0.000220      0.001887
      2.04802      0.00000      0.00000        -0.000112     -0.000903     -0.001274
      6.14406     -0.00000      0.00000         0.000302      0.000079      0.000026
     10.24010      0.00000      0.00000        -0.000112     -0.000903      0.001274
     14.33615     -0.00000      0.00000         0.000302      0.000079     -0.000026
     12.28813     -6.14406      4.09604        -0.000932     -0.003874     -0.000000
      8.19208      2.04802      4.09604         0.000011     -0.000407     -0.000000
     12.28813      2.04802      4.09604        -0.000092      0.000283     -0.000000
     16.38417      2.04802      4.09604         0.025961      0.028730     -0.000000
     12.28813     -2.04802      4.09604         0.029017      0.031797     -0.000000
     16.38417     -2.04802      4.09604        -0.000047      0.000184     -0.000000
     12.28813      6.14406      4.09604        -0.000004     -0.000479     -0.000000
      8.19208     -2.04802      4.09604        -0.000888     -0.003968     -0.000000
     12.28813      2.04802      0.00000         0.000077      0.000054     -0.000172
      8.19208     -6.14406      0.00000         0.000150      0.000032      0.000723
      4.09604      2.04802      0.00000         0.000077      0.000054      0.000172
      8.19208      2.04802      0.00000         0.000150      0.000032     -0.000723
      4.09604     -2.04802      0.00000         0.000114      0.000079      0.000728
      8.19208     -2.04802      0.00000         0.000089      0.000129     -0.000148
     12.28813     -2.04802      0.00000         0.000114      0.000079     -0.000728
      8.19208      6.14406      0.00000         0.000089      0.000129      0.000148
     12.28813     -4.09604      2.04802         0.013446     -0.004830     -0.017349
      8.19208      4.09604      2.04802         0.000002     -0.000031     -0.000232
     12.28813      4.09604      2.04802        -0.000067      0.000001      0.000340
      8.19208     -4.09604      2.04802         0.012859     -0.004533      0.016559
     12.28813      0.00000      2.04802         0.000611      0.000994     -0.000279
     16.38417     -0.00000      2.04802         0.000618      0.000996      0.000230
      4.09604      0.00000      2.04802        -0.000220      0.000548      0.000312
      8.19208     -0.00000      2.04802        -0.000254      0.000572     -0.000341
     12.28813     -4.09604      6.14406         0.013446     -0.004830      0.017349
     16.38417     -4.09604      6.14406         0.000002     -0.000031      0.000232
     12.28813      4.09604      6.14406        -0.000067      0.000001     -0.000340
     16.38417      4.09604      6.14406         0.012859     -0.004533     -0.016559
     12.28813     -0.00000      6.14406         0.000611      0.000994      0.000279
     16.38417      0.00000      6.14406         0.000618      0.000996     -0.000230
     20.48021     -0.00000      6.14406        -0.000220      0.000548     -0.000312
      8.19208      0.00000      6.14406        -0.000254      0.000572      0.000341
 -----------------------------------------------------------------------------------
    total drift:                                0.000080     -0.000044      0.000000
```

## Frequencies at the wave vectors that the supercell holds, in THz

(−0.250, −0.250, 0.250): 1.23 1.23 2.16 2.32 2.32 2.53 2.53 2.82 3.64 4.07 4.44 4.44

(0.500, 0.000, 0.000): 1.71 1.71 1.87 1.87 2.34 2.77 3.13 3.46 3.46 3.85 3.98 3.98

(0.500, 0.500, 0.000): 1.73 1.77 1.83 1.83 2.50 2.50 2.59 3.51 3.63 3.84 4.27 4.27

(0.500, 0.500, 0.500): 1.85 1.85 1.89 1.89 1.89 1.97 1.97 1.97 4.59 4.84 4.84 4.84
